# Searches of neighbouring compositions: In4TeCl16

DFT here is VASP in r²SCAN+rVV10. “The potential” is a learned interatomic potential.

InTe2Cl11, as DFT relaxed it:
P1; a 6.261, b 10.397, c 13.794, α 108.5, β 92.7, γ 103.7
In 0.904 0.489 0.427
In 0.448 0.565 0.586
Te 0.400 0.407 0.164
Te 0.081 0.721 0.846
Te 0.580 0.026 0.697
Te 0.977 0.843 0.318
Cl 0.441 0.219 0.714
Cl 0.829 0.023 0.305
Cl 0.836 0.078 0.582
Cl 0.284 0.000 0.446
Cl 0.667 0.672 0.164
Cl 0.378 0.742 0.962
Cl 0.184 0.444 0.038
Cl 0.858 0.141 0.835
Cl 0.606 0.300 0.045
Cl 0.321 0.981 0.836
Cl 0.204 0.847 0.192
Cl 0.936 0.876 0.970
Cl 0.178 0.707 0.570
Cl 0.263 0.494 0.721
Cl 0.643 0.294 0.293
Cl 0.132 0.200 0.151
Cl 0.725 0.423 0.573
Cl 0.103 0.579 0.298
Cl 0.842 0.528 0.874
Cl 0.716 0.776 0.712
Cl 0.643 0.647 0.440
Cl 0.188 0.360 0.443
In has 6 Cl at 2.44–2.66 Å; Te has 3 or 4 Cl at 2.30–2.65 Å.

The relaxation of InTe2Cl11 on the coarser k-mesh, printed by the script:
step   energy/eV  volume/Å³  force/(eV/Å)  pressure/GPa  cycles
   1   -298.2504    805.052        0.5025         1.306      23
   2  -298.26426    821.258        0.4955         1.038      18
   3  -298.33819    821.767        0.0407         0.077      11
   4   -298.3387    820.047        0.0121         0.069      10

VASP's OSZICAR for InTe2Cl11, on the final 4×3×2 k-mesh:
       N       E                     dE             d eps       ncg     rms          rms(c)
DAV:   1    -0.299249055305E+03   -0.29925E+03   -0.59416E+00  6400   0.294E+01    0.622E+00
DAV:   2    -0.298393939350E+03    0.85512E+00   -0.18600E+00  6976   0.126E+01    0.895E+00
DAV:   3    -0.298387765312E+03    0.61740E-02   -0.37897E-01  7056   0.293E+00    0.780E+00
DAV:   4    -0.298367873516E+03    0.19892E-01   -0.31611E-02  7360   0.205E+00    0.372E+00
DAV:   5    -0.298342855007E+03    0.25019E-01   -0.49954E-02  7144   0.328E+00    0.592E-01
DAV:   6    -0.298346108983E+03   -0.32540E-02   -0.40421E-02  6936   0.674E-01    0.907E-01
DAV:   7    -0.298346287094E+03   -0.17811E-03   -0.19427E-03  7496   0.283E-01    0.888E-01
DAV:   8    -0.298346419721E+03   -0.13263E-03   -0.90215E-05  6080   0.700E-02    0.936E-01
DAV:   9    -0.298348334494E+03   -0.19148E-02   -0.19627E-03  6208   0.174E-01    0.127E+00
DAV:  10    -0.298353175777E+03   -0.48413E-02   -0.91709E-03  6808   0.353E-01    0.224E+00
DAV:  11    -0.298351727857E+03    0.14479E-02   -0.17454E-03  6400   0.271E-01    0.193E+00
DAV:  12    -0.298351628108E+03    0.99749E-04   -0.14801E-04  6768   0.670E-02    0.190E+00
DAV:  13    -0.298353916785E+03   -0.22887E-02   -0.10051E-03  6736   0.158E-01    0.230E+00
DAV:  14    -0.298345387510E+03    0.85293E-02   -0.35752E-02  6552   0.104E+00    0.105E+00
DAV:  15    -0.298354040578E+03   -0.86531E-02   -0.64052E-02  7280   0.125E+00    0.280E+00
DAV:  16    -0.298360659518E+03   -0.66189E-02   -0.14962E-02  7152   0.613E-01    0.349E+00
DAV:  17    -0.298357117571E+03    0.35419E-02   -0.26167E-03  7248   0.321E-01    0.295E+00
DAV:  18    -0.298348593267E+03    0.85243E-02   -0.18801E-02  6856   0.850E-01    0.146E+00
DAV:  19    -0.298347631750E+03    0.96152E-03   -0.73090E-02  7128   0.176E+00    0.162E+00
DAV:  20    -0.298349378848E+03   -0.17471E-02   -0.17631E-02  6840   0.566E-01    0.145E+00
DAV:  21    -0.298349171205E+03    0.20764E-03   -0.10493E-03  7472   0.287E-01    0.121E+00
DAV:  22    -0.298346988243E+03    0.21830E-02   -0.34403E-03  6904   0.324E-01    0.716E-01
DAV:  23    -0.298346959384E+03    0.28859E-04   -0.79967E-04  6720   0.119E-01    0.846E-01
DAV:  24    -0.298346469503E+03    0.48988E-03   -0.48063E-04  6160   0.148E-01    0.596E-01
DAV:  25    -0.298346285443E+03    0.18406E-03   -0.58193E-04  7440   0.140E-01    0.359E-01
DAV:  26    -0.298346163506E+03    0.12194E-03   -0.23189E-04  7096   0.932E-02    0.207E-01
DAV:  27    -0.298346138569E+03    0.24937E-04   -0.57887E-04  6736   0.155E-01    0.121E-01
DAV:  28    -0.298346254935E+03   -0.11637E-03   -0.37990E-04  7064   0.753E-02    0.245E-01
DAV:  29    -0.298346301201E+03   -0.46266E-04   -0.25692E-05  3744   0.380E-02    0.264E-01
DAV:  30    -0.298346329096E+03   -0.27895E-04   -0.52027E-06  2616   0.413E-02    0.284E-01
DAV:  31    -0.298346400732E+03   -0.71636E-04   -0.18226E-05  3056   0.555E-02    0.325E-01
DAV:  32    -0.298346309050E+03    0.91682E-04   -0.94144E-06  2808   0.104E-01    0.239E-01
DAV:  33    -0.298346178002E+03    0.13105E-03   -0.94212E-05  5184   0.510E-02    0.106E-01
DAV:  34    -0.298346170357E+03    0.76452E-05   -0.34418E-05  3464   0.352E-02
   1 F= -.29834617E+03 E0= -.29834617E+03  d E =-.178033E-19

InTeCl9, as DFT relaxed it:
P-1; a 6.359, b 7.866, c 12.735, α 83.6, β 81.3, γ 88.6
In 2i 0.254 0.637 0.006
Te 2i 0.779 0.941 0.751
Cl 2i 0.902 0.014 0.366
Cl 2i 0.768 0.407 0.476
Cl 2i 0.149 0.437 0.658
Cl 2i 0.949 0.636 0.894
Cl 2i 0.661 0.741 0.651
Cl 2i 0.392 0.900 0.896
Cl 2i 0.546 0.567 0.117
Cl 2i 0.407 0.833 0.327
Cl 2i 0.041 0.804 0.138
In has 6 Cl at 2.47–2.63 Å; Te has 3 Cl at 2.33–2.34 Å; Cl–Cl contacts of 2.00 Å.

The relaxation of InTeCl9 on the coarser k-mesh, printed by the script:
step   energy/eV  volume/Å³  force/(eV/Å)  pressure/GPa  cycles
   1  -217.84691    623.868        0.4868         0.987      12
   2   -217.8369    611.469        0.4789         1.357      11
   3  -217.91598    622.022        0.0538         0.127      14
   4  -217.91732    625.003        0.0557        -0.039      12
   5  -217.92012    625.719        0.0123         0.025      11

VASP's OSZICAR for InTeCl9, on the final 4×3×2 k-mesh:
       N       E                     dE             d eps       ncg     rms          rms(c)
DAV:   1    -0.218356679229E+03   -0.21836E+03   -0.42859E+00  5152   0.336E+01    0.463E+00
DAV:   2    -0.217939868486E+03    0.41681E+00   -0.88294E-01  5600   0.134E+01    0.664E+00
DAV:   3    -0.217942381167E+03   -0.25127E-02   -0.20694E-01  5872   0.266E+00    0.586E+00
DAV:   4    -0.217932454016E+03    0.99272E-02   -0.20387E-02  5840   0.162E+00    0.256E+00
DAV:   5    -0.217922150086E+03    0.10304E-01   -0.29822E-02  5720   0.289E+00    0.716E-01
DAV:   6    -0.217923130740E+03   -0.98065E-03   -0.13571E-02  5776   0.431E-01    0.943E-01
DAV:   7    -0.217923206752E+03   -0.76012E-04   -0.66842E-04  6120   0.184E-01    0.936E-01
DAV:   8    -0.217923382386E+03   -0.17563E-03   -0.97010E-05  4704   0.926E-02    0.118E+00
DAV:   9    -0.217923703125E+03   -0.32074E-03   -0.56938E-03  5648   0.505E-01    0.127E+00
DAV:  10    -0.217923457756E+03    0.24537E-03   -0.15212E-03  5392   0.202E-01    0.813E-01
DAV:  11    -0.217923330813E+03    0.12694E-03   -0.19112E-04  5336   0.918E-02    0.592E-01
DAV:  12    -0.217923334826E+03   -0.40123E-05   -0.30457E-05  3816   0.326E-02
   1 F= -.21792333E+03 E0= -.21792333E+03  d E =-.491293E-18

InTe3Cl15, as DFT relaxed it:
P1; a 6.516, b 9.415, c 9.989, α 73.7, β 77.6, γ 87.7
In 0.182 0.422 0.390
Te 0.654 0.192 0.529
Te 0.786 0.485 0.976
Te 0.249 0.827 0.117
Cl 0.824 0.469 0.509
Cl 0.523 0.445 0.865
Cl 0.642 0.756 0.975
Cl 0.342 0.654 0.389
Cl 0.535 0.958 0.531
Cl 0.026 0.602 0.769
Cl 0.170 0.930 0.891
Cl 0.406 0.041 0.128
Cl 0.912 0.873 0.240
Cl 0.727 0.108 0.755
Cl 0.936 0.248 0.986
Cl 0.024 0.156 0.401
Cl 0.276 0.283 0.630
Cl 0.103 0.526 0.143
Cl 0.511 0.322 0.265
In has 6 Cl at 2.46–2.71 Å; Te has 4 Cl at 2.32–2.80 Å.

The relaxation of InTe3Cl15 on the coarser k-mesh, printed by the script:
step   energy/eV  volume/Å³  force/(eV/Å)  pressure/GPa  cycles
   1  -201.01399    567.273        0.4831          1.26      20
   2  -201.01731    578.692        0.4749         1.043      11
   3  -201.09785    576.382        0.3191         0.482      11
   4  -201.10534    571.239        0.3976         0.224      12
   5  -201.10307    570.675        0.2471        -0.259      11
   6  -201.12922     574.37        0.0665         0.024      14
   7  -201.13064    574.656        0.0871         0.103      11
   8  -201.13162    574.021         0.037          0.09      12
   9  -201.13182    574.146        0.0099          0.08      12

VASP's OSZICAR for InTe3Cl15, on the final 4×3×3 k-mesh:
       N       E                     dE             d eps       ncg     rms          rms(c)
DAV:   1    -0.201566692637E+03   -0.20157E+03   -0.34155E+00  5112   0.249E+01    0.375E+00
DAV:   2    -0.201146845872E+03    0.41985E+00   -0.94210E-01  5664   0.968E+00    0.865E+00
DAV:   3    -0.201159048665E+03   -0.12203E-01   -0.14818E-01  5464   0.177E+00    0.841E+00
DAV:   4    -0.201162403659E+03   -0.33550E-02   -0.10498E-02  6560   0.130E+00    0.600E+00
DAV:   5    -0.201133367799E+03    0.29036E-01   -0.65631E-02  5120   0.176E+00    0.259E+00
DAV:   6    -0.201133032536E+03    0.33526E-03   -0.26155E-02  6140   0.119E+00    0.255E+00
DAV:   7    -0.201133235566E+03   -0.20303E-03   -0.13139E-03  4748   0.161E-01    0.254E+00
DAV:   8    -0.201133270340E+03   -0.34774E-04   -0.11786E-04  6624   0.654E-02    0.256E+00
DAV:   9    -0.201132746165E+03    0.52417E-03   -0.22518E-04  5184   0.997E-02    0.252E+00
DAV:  10    -0.201132474203E+03    0.27196E-03   -0.60176E-03  5724   0.434E-01    0.275E+00
DAV:  11    -0.201134228598E+03   -0.17544E-02   -0.60140E-03  6496   0.831E-01    0.396E+00
DAV:  12    -0.201134075398E+03    0.15320E-03   -0.89189E-04  4936   0.115E-01    0.405E+00
DAV:  13    -0.201134069382E+03    0.60153E-05   -0.54187E-05  4740   0.436E-02    0.404E+00
DAV:  14    -0.201134217205E+03   -0.14782E-03   -0.93602E-06  3028   0.992E-02    0.413E+00
DAV:  15    -0.201132887337E+03    0.13299E-02   -0.10753E-03  5368   0.819E-01    0.326E+00
DAV:  16    -0.201132084329E+03    0.80301E-03   -0.20535E-03  6424   0.805E-01    0.235E+00
DAV:  17    -0.201131851462E+03    0.23287E-03   -0.19809E-03  6304   0.933E-01    0.127E+00
DAV:  18    -0.201131921479E+03   -0.70017E-04   -0.13310E-03  6728   0.586E-01    0.654E-01
DAV:  19    -0.201131896205E+03    0.25274E-04   -0.14370E-04  5172   0.470E-02    0.538E-01
DAV:  20    -0.201131972082E+03   -0.75876E-04   -0.17942E-04  5996   0.241E-01    0.525E-01
DAV:  21    -0.201131864343E+03    0.10774E-03   -0.95713E-05  5800   0.125E-01    0.462E-01
DAV:  22    -0.201131778783E+03    0.85560E-04   -0.92155E-05  5948   0.138E-01    0.393E-01
DAV:  23    -0.201131777729E+03    0.10542E-05   -0.10100E-05  2664   0.165E-02
   1 F= -.20113178E+03 E0= -.20113178E+03  d E =-.241869E-11

In2Te3Cl18, as DFT relaxed it:
P1; a 6.464, b 10.214, c 20.686, α 88.1, β 88.9, γ 78.7
In 0.882 0.116 0.215
In 0.424 0.970 0.153
In 0.103 0.985 0.751
In 0.628 0.951 0.652
Te 0.224 0.427 0.303
Te 0.522 0.511 0.097
Te 0.150 0.927 0.486
Te 0.579 0.349 0.785
Te 0.622 0.558 0.587
Te 0.146 0.806 0.965
Cl 0.367 0.961 0.401
Cl 0.329 0.339 0.411
Cl 0.299 0.994 0.038
Cl 0.389 0.356 0.037
Cl 0.127 0.891 0.216
Cl 0.385 0.608 0.319
Cl 0.896 0.469 0.519
Cl 0.899 0.536 0.340
Cl 0.962 0.199 0.318
Cl 0.627 0.363 0.202
Cl 0.735 0.071 0.108
Cl 0.052 0.726 0.066
Cl 0.189 0.201 0.163
Cl 0.624 0.738 0.161
Cl 0.416 0.653 0.488
Cl 0.936 0.137 0.482
Cl 0.932 0.833 0.421
Cl 0.581 0.018 0.263
Cl 0.324 0.873 0.838
Cl 0.409 0.269 0.873
Cl 0.452 0.055 0.552
Cl 0.455 0.375 0.587
Cl 0.124 0.539 0.192
Cl 0.717 0.497 0.844
Cl 0.867 0.424 0.067
Cl 0.282 0.510 0.753
Cl 0.938 0.168 0.823
Cl 0.841 0.456 0.682
Cl 0.904 0.098 0.651
Cl 0.862 0.774 0.590
Cl 0.384 0.129 0.718
Cl 0.341 0.816 0.671
Cl 0.546 0.653 0.994
Cl 0.809 0.934 0.945
Cl 0.079 0.616 0.913
Cl 0.820 0.848 0.756
In has 6 Cl at 2.41–2.74 Å; Te has 3 or 4 Cl at 2.30–2.63 Å.

The relaxation of In2Te3Cl18 on the coarser k-mesh, printed by the script:
step   energy/eV  volume/Å³  force/(eV/Å)  pressure/GPa  cycles
   1  -491.86795   1319.223        0.5986         1.307      10
   2  -491.87456   1345.774        0.5824         1.059      16
   3  -492.02511   1332.202        0.0963         0.175      16
   4  -492.02779   1330.446        0.0653         0.028      13
   5  -492.03421   1329.007        0.0364         0.093      16
   6   -492.0353   1337.546         0.046         0.165      12
   7  -492.03456   1344.442         0.032         0.055      12
   8  -492.03446   1340.282        0.0483         0.015      17
   9  -492.03748   1338.624        0.0295         0.067      12

VASP's OSZICAR for In2Te3Cl18, on the final 4×3×1 k-mesh:
       N       E                     dE             d eps       ncg     rms          rms(c)
DAV:   1    -0.492008946254E+03   -0.49201E+03   -0.81298E+00  5400   0.143E+01    0.515E+00
DAV:   2    -0.492036431757E+03   -0.27486E-01   -0.66448E-01  6272   0.652E+00    0.603E+00
DAV:   3    -0.492044362597E+03   -0.79308E-02   -0.82835E-02  6272   0.173E+00    0.553E+00
DAV:   4    -0.492049512975E+03   -0.51504E-02   -0.36082E-02  6072   0.148E+00    0.185E+00
DAV:   5    -0.492049461459E+03    0.51517E-04   -0.15448E-02  6184   0.136E+00    0.654E-01
DAV:   6    -0.492049357006E+03    0.10445E-03   -0.47828E-03  6264   0.495E-01    0.428E-01
DAV:   7    -0.492049343582E+03    0.13424E-04   -0.59905E-04  6272   0.147E-01    0.385E-01
DAV:   8    -0.492049216923E+03    0.12666E-03   -0.28435E-04  4568   0.218E-01    0.259E-01
DAV:   9    -0.492049280295E+03   -0.63371E-04   -0.95991E-04  5632   0.193E-01    0.792E-02
DAV:  10    -0.492049285233E+03   -0.49382E-05   -0.15564E-04  4152   0.848E-02    0.615E-02
DAV:  11    -0.492049278844E+03    0.63888E-05   -0.11677E-05  2744   0.552E-02
   1 F= -.49204928E+03 E0= -.49204928E+03  d E =-.986364E-14

Cl, as DFT relaxed it:
Cmce; a 6.240, b 4.033, c 8.147, α 90.0, β 90.0, γ 90.0
Cl 8f 0.500 0.624 0.607
Cl–Cl contacts of 2.01 Å.

The relaxation of Cl on the coarser k-mesh, printed by the script:
step  energy/eV  volume/Å³  force/(eV/Å)  pressure/GPa  cycles
   1  -23.66124    116.635        0.1035        -0.863       8
   2  -23.67282    114.316        0.1078        -0.774       8
   3  -23.70337    108.777        0.0908        -0.521      10
   4  -23.72054    104.016        0.0641        -0.187       9
   5  -23.72229    101.725        0.0062         0.141       8
   6  -23.72254    102.509        0.0015         0.087      10

VASP's OSZICAR for Cl, on the final 10×10×4 k-mesh:
       N       E                     dE             d eps       ncg     rms          rms(c)
DAV:   1    -0.237253834273E+02   -0.23725E+02   -0.67795E-01  6016   0.501E+00    0.147E+00
DAV:   2    -0.237227980516E+02    0.25854E-02   -0.18801E-02  8072   0.640E-01    0.880E-01
DAV:   3    -0.237225811953E+02    0.21686E-03   -0.40107E-03  7096   0.297E-01    0.803E-02
DAV:   4    -0.237225615765E+02    0.19619E-04   -0.32160E-04  7400   0.830E-02    0.334E-02
DAV:   5    -0.237225591882E+02    0.23884E-05   -0.34636E-05  7776   0.254E-02    0.232E-02
DAV:   6    -0.237225604583E+02   -0.12701E-05   -0.29914E-06  7424   0.112E-02    0.831E-03
DAV:   7    -0.237225612304E+02   -0.77212E-06   -0.10782E-06  4920   0.471E-03
   1 F= -.23722561E+02 E0= -.23722561E+02  d E =-.555138E-15

In3Cl7, as DFT relaxed it:
Pna21; a 11.927, b 9.019, c 10.840, α 90.0, β 90.0, γ 90.0
In 4a 0.381 0.872 0.115
In 4a 0.676 0.073 0.995
In 4a 0.601 0.612 0.768
Cl 4a 0.198 0.944 0.329
Cl 4a 0.333 0.145 0.616
Cl 4a 0.507 0.184 0.331
Cl 4a 0.744 0.753 0.646
Cl 4a 0.787 0.994 0.416
Cl 4a 0.496 0.820 0.445
Cl 4a 0.027 0.048 0.617
In has 4 or 8 Cl at 2.34–3.72 Å.

The relaxation of In3Cl7 on the coarser k-mesh, printed by the script:
step   energy/eV  volume/Å³  force/(eV/Å)  pressure/GPa  cycles
   1  -477.81313   1315.811        0.0812        -0.628      11
   2   -477.9378   1289.657        0.0791        -0.497      11
   3  -478.06433   1265.374        0.0815        -0.466      13
   4  -478.17245   1242.759        0.0667        -0.403      15
   5  -478.26936   1218.718        0.0654        -0.258      11
   6  -478.36436   1189.575        0.0549        -0.135      15
   7  -478.41967    1157.05        0.0544         0.087      15
   8  -478.43586   1154.453        0.0396         0.173      14
   9  -478.45131   1150.058        0.0875         0.197      35
  10  -478.46209   1157.126        0.0583         0.246      13
  11  -478.46604   1168.659        0.0554         0.033      16
  12  -478.47273   1166.069        0.0354        -0.005      13

VASP's OSZICAR for In3Cl7, on the final 3×2×2 k-mesh:
       N       E                     dE             d eps       ncg     rms          rms(c)
DAV:   1    -0.478415304390E+03   -0.47842E+03   -0.73487E+00  6376   0.225E+01    0.632E+00
DAV:   2    -0.478432750841E+03   -0.17446E-01   -0.59180E-01  7168   0.866E+00    0.456E+00
DAV:   3    -0.478451497852E+03   -0.18747E-01   -0.18877E-01  6864   0.555E+00    0.456E-01
DAV:   4    -0.478451639915E+03   -0.14206E-03   -0.63531E-02  6648   0.376E+00    0.946E-01
DAV:   5    -0.478452497516E+03   -0.85760E-03   -0.75564E-03  6776   0.101E+00    0.123E+00
DAV:   6    -0.478452100507E+03    0.39701E-03   -0.31382E-03  7008   0.665E-01    0.604E-01
DAV:   7    -0.478452045127E+03    0.55380E-04   -0.82080E-04  6112   0.380E-01    0.557E-01
DAV:   8    -0.478452039156E+03    0.59715E-05   -0.21380E-04  4144   0.112E-01    0.450E-01
DAV:   9    -0.478452020271E+03    0.18884E-04   -0.13174E-05  2728   0.102E-01    0.392E-01
DAV:  10    -0.478451964838E+03    0.55434E-04   -0.16303E-04  4120   0.414E-01    0.174E-01
DAV:  11    -0.478451983565E+03   -0.18728E-04   -0.14040E-04  4384   0.689E-02    0.156E-01
DAV:  12    -0.478451985176E+03   -0.16104E-05   -0.94316E-06  2576   0.504E-02
   1 F= -.47845199E+03 E0= -.47845199E+03  d E =-.935753E-12

InCl4, as DFT relaxed it:
C2/m; a 6.425, b 11.093, c 8.843, α 90.0, β 101.5, γ 90.0
In 4g 0.500 0.667 0.000
Cl 4i 0.896 0.000 0.165
Cl 8j 0.368 0.823 0.168
Cl 4i 0.651 0.000 0.488
In has 6 Cl at 2.53 Å; Cl–Cl contacts of 1.99 Å.

The relaxation of InCl4 on the coarser k-mesh, printed by the script:
step   energy/eV  volume/Å³  force/(eV/Å)  pressure/GPa  cycles
   1  -101.89389    336.495        0.2209        -0.565      12
   2  -101.91104    329.788        0.2321        -0.453      15
   3   -101.9321    319.871        0.2849        -0.292      13
   4  -101.94433    308.642        0.1114         0.084      13
   5  -101.94625    307.957        0.3786        -0.017      11
   6  -101.94822    311.144        0.0698         0.061      12
   7  -101.95047    309.128        0.0191         0.098      13
   8  -101.95114    308.609        0.0596         0.057      11
   9  -101.95141    308.311        0.0398         0.056      12
  10  -101.95147    308.841        0.0037         0.065      13

VASP's OSZICAR for InCl4, on the final 4×4×3 k-mesh:
       N       E                     dE             d eps       ncg     rms          rms(c)
DAV:   1    -0.101980401481E+03   -0.10198E+03   -0.20556E+00  3208   0.290E+01    0.306E+00
DAV:   2    -0.101950393344E+03    0.30008E-01   -0.19274E-01  3784   0.105E+01    0.180E+00
DAV:   3    -0.101949559996E+03    0.83335E-03   -0.69077E-02  3728   0.681E+00    0.877E-01
DAV:   4    -0.101952156398E+03   -0.25964E-02   -0.24824E-02  3656   0.120E+00    0.675E-01
DAV:   5    -0.101951814812E+03    0.34159E-03   -0.14622E-03  3704   0.701E-01    0.186E-01
DAV:   6    -0.101951545722E+03    0.26909E-03   -0.13135E-03  3432   0.962E-01    0.835E-02
DAV:   7    -0.101951582553E+03   -0.36831E-04   -0.36143E-04  3440   0.120E-01    0.700E-02
DAV:   8    -0.101951584038E+03   -0.14848E-05   -0.11264E-05  2184   0.146E-01
   1 F= -.10195158E+03 E0= -.10195158E+03  d E =-.688026E-22

TeCl, as DFT relaxed it:
C2/m; a 13.636, b 4.067, c 10.648, α 90.0, β 126.8, γ 90.0
Te 4i 0.698 0.000 0.801
Te 4i 0.568 0.500 0.841
Cl 4i 0.151 0.500 0.183
Cl 4i 0.604 0.500 0.433
Te has 1 or 2 Cl at 2.42–2.83 Å; Te–Te contacts of 2.89 Å.

The relaxation of TeCl on the coarser k-mesh, printed by the script:
step   energy/eV  volume/Å³  force/(eV/Å)  pressure/GPa  cycles
   1  -127.64641    256.034        0.1172        -0.508       9
   2  -127.67471    250.937        0.1226         -0.36       9
   3  -127.73007    241.542        0.0771         -0.11      11
   4  -127.74866    235.662         0.044         0.131      11
   5  -127.75003    234.928        0.0402         0.089      10
   6  -127.75139     236.38        0.0081        -0.002      13

VASP's OSZICAR for TeCl, on the final 6×4×3 k-mesh:
       N       E                     dE             d eps       ncg     rms          rms(c)
DAV:   1    -0.127767222787E+03   -0.12777E+03   -0.11842E+00  3104   0.646E+00    0.296E+00
DAV:   2    -0.127761394108E+03    0.58287E-02   -0.71372E-02  3648   0.133E+00    0.286E+00
DAV:   3    -0.127761438468E+03   -0.44359E-04   -0.11727E-02  3864   0.475E-01    0.203E+00
DAV:   4    -0.127761480366E+03   -0.41898E-04   -0.24345E-03  3656   0.236E-01    0.138E-01
DAV:   5    -0.127761457052E+03    0.23314E-04   -0.34897E-04  3640   0.900E-02    0.108E-01
DAV:   6    -0.127761462574E+03   -0.55221E-05   -0.76055E-05  3680   0.336E-02    0.958E-02
DAV:   7    -0.127761463992E+03   -0.14177E-05   -0.46788E-06  2440   0.114E-02
   1 F= -.12776146E+03 E0= -.12776146E+03  d E =-.566154E-17

TeCl6, as DFT relaxed it:
R-3; a 6.219, b 6.219, c 16.947, α 90.0, β 90.0, γ 120.0
Te 3a 0.000 0.000 0.000
Cl 18f 0.367 0.349 0.253
Te has 6 Cl at 2.35 Å.

The relaxation of TeCl6 on the coarser k-mesh, printed by the script:
step  energy/eV  volume/Å³  force/(eV/Å)  pressure/GPa  cycles
   1  -63.73275    212.148        0.0893        -0.941       8
   2  -63.75085    207.933        0.0819        -0.848       9
   3  -63.79488    193.201        0.0491        -0.302      11
   4  -63.79773    186.775        0.0026         0.195      10
   5  -63.79858    189.218        0.0011         0.065      10

VASP's OSZICAR for TeCl6, on the final 5×5×4 k-mesh:
       N       E                     dE             d eps       ncg     rms          rms(c)
DAV:   1    -0.638087881387E+02   -0.63809E+02   -0.99344E-01  3237   0.713E+00    0.198E+00
DAV:   2    -0.637979403800E+02    0.10848E-01   -0.52705E-02  3804   0.118E+00    0.129E+00
DAV:   3    -0.637988564361E+02   -0.91606E-03   -0.11196E-02  4036   0.503E-01    0.524E-01
DAV:   4    -0.637991796094E+02   -0.32317E-03   -0.96585E-04  4108   0.175E-01    0.110E-01
DAV:   5    -0.637992172045E+02   -0.37595E-04   -0.13570E-04  3890   0.620E-02    0.376E-02
DAV:   6    -0.637992240673E+02   -0.68629E-05   -0.15974E-05  3796   0.191E-02    0.156E-02
DAV:   7    -0.637992260580E+02   -0.19906E-05   -0.16699E-06  2760   0.765E-03
   1 F= -.63799226E+02 E0= -.63799226E+02  d E =-.143872E-20

The lowest states of the two searches for InCl3, in the potential:
group  atoms  Å³/atom  meV/atom
C2/m       8    25.82       0.0
C2/m       8    25.82       0.0
P-1       24    25.81       0.1
P-1       16    25.80       0.1
P-1       24    25.80       0.1
R-3        8    25.77       0.1
R-3        8    25.77       0.1
P-31c     16    25.77       0.1
P-31c     16    25.77       0.1
P1        24    25.83       0.3
P-1       24    25.81       0.3
P1        24    25.81       0.4

The lowest of them:
C2/m; a 6.381, b 11.032, c 6.228, α 90.0, β 109.6, γ 90.0
In 4g 0.500 0.334 0.000
Cl 8j 0.245 0.824 0.759
Cl 4i 0.225 0.000 0.246
In has 6 Cl at 2.51 Å.

The lowest states of the two searches for TeCl4, in the potential:
group  atoms  Å³/atom  meV/atom
C2/m      20    28.40       0.0
C2/m      20    28.40       0.0
P-1       20    28.57       0.4
P-1       20    28.56       0.4
P21/c     20    28.00       1.1
P21/c     20    28.00       1.1
P-1       20    28.31       1.3
P-1       40    28.30       1.3
C2/c      20    28.74       2.3
C2/c      20    28.73       2.3
P-1       20    27.88       2.5
P-1       20    28.18       3.0

The lowest of them:
C2/m; a 11.908, b 15.115, c 6.313, α 90.0, β 91.6, γ 90.0
Te 4i 0.263 0.000 0.978
Te 4h 0.500 0.349 0.500
Cl 8j 0.362 0.888 0.144
Cl 8j 0.387 0.246 0.660
Cl 4i 0.128 0.000 0.326
Cl 8j 0.370 0.657 0.180
Cl 4i 0.376 0.000 0.682
Te has 3 or 4 Cl at 2.30–2.51 Å.

The lowest states of the two searches for InTe2Cl11, in the potential:
group  atoms  Å³/atom  meV/atom
P1        28    28.75       0.0
P1        28    28.66       1.0
P1        28    29.21       4.7
P1        28    28.96       4.9
P1        28    29.09       5.6
P1        28    29.79       8.2
P-1       28    28.81      10.6
P-1       28    28.20      12.3
P-1       28    28.73      13.9
P-1       28    30.07      14.1
P1        14    28.10      14.1
P1        14    29.07      15.8

The lowest of them:
P1; a 6.222, b 10.370, c 13.683, α 108.5, β 92.8, γ 104.0
In 0.903 0.487 0.426
In 0.449 0.563 0.587
Te 0.398 0.408 0.165
Te 0.082 0.721 0.846
Te 0.580 0.027 0.697
Te 0.976 0.844 0.319
Cl 0.442 0.218 0.714
Cl 0.830 0.022 0.306
Cl 0.832 0.082 0.583
Cl 0.279 0.003 0.448
Cl 0.670 0.676 0.163
Cl 0.377 0.741 0.962
Cl 0.185 0.446 0.039
Cl 0.860 0.140 0.834
Cl 0.604 0.302 0.045
Cl 0.327 0.983 0.839
Cl 0.207 0.849 0.195
Cl 0.937 0.874 0.969
Cl 0.179 0.704 0.569
Cl 0.265 0.492 0.721
Cl 0.640 0.291 0.293
Cl 0.130 0.202 0.150
Cl 0.725 0.422 0.572
Cl 0.100 0.576 0.297
Cl 0.844 0.529 0.873
Cl 0.717 0.775 0.712
Cl 0.643 0.643 0.440
Cl 0.187 0.360 0.443
In has 6 Cl at 2.43–2.64 Å; Te has 3 or 4 Cl at 2.28–2.63 Å.

The lowest states of the two searches for InTe3Cl15, in the potential:
group  atoms  Å³/atom  meV/atom
P1        19    29.86       0.0
P1        19    27.54       1.3
P1        19    27.53       1.3
P1        19    28.49       2.4
P1        19    28.86       3.3
P1        19    28.92       4.0
P1        19    27.93       4.9
P1        38    30.25       4.9
P1        19    28.75       5.6
P1        19    30.69       5.8
P1        19    30.13       6.5
P1        19    28.62       6.9

The lowest of them:
P1; a 6.501, b 9.505, c 9.749, α 74.5, β 77.8, γ 86.9
In 0.199 0.440 0.397
Te 0.668 0.184 0.526
Te 0.780 0.486 0.983
Te 0.248 0.830 0.110
Cl 0.832 0.463 0.505
Cl 0.529 0.446 0.863
Cl 0.639 0.760 0.960
Cl 0.350 0.666 0.395
Cl 0.538 0.959 0.529
Cl 0.027 0.590 0.778
Cl 0.168 0.926 0.883
Cl 0.394 0.042 0.121
Cl 0.912 0.875 0.231
Cl 0.731 0.107 0.756
Cl 0.927 0.251 0.996
Cl 0.013 0.136 0.409
Cl 0.273 0.286 0.631
Cl 0.107 0.531 0.148
Cl 0.490 0.317 0.265
In has 5 Cl at 2.40–2.54 Å; Te has 3 or 4 Cl at 2.29–2.68 Å.

The lowest states of the two searches for In2Te3Cl18, in the potential:
group  atoms  Å³/atom  meV/atom
P1        46    28.68       0.0
P1        46    28.54       0.2
P1        46    28.53       0.3
P1        23    29.65       0.9
P1        46    28.53       1.9
P1        46    28.82       2.2
P1        23    28.27       4.5
P1        23    28.77       4.8
P1        23    29.50       5.9
P1        23    29.41       8.5
P1        23    28.83       9.8
P1        46    29.87      10.0

The lowest of them:
P1; a 6.435, b 10.200, c 20.522, α 88.3, β 88.7, γ 78.5
In 0.890 0.107 0.217
In 0.433 0.965 0.154
In 0.091 0.988 0.751
In 0.615 0.960 0.651
Te 0.226 0.426 0.303
Te 0.537 0.503 0.097
Te 0.148 0.931 0.486
Te 0.575 0.353 0.783
Te 0.622 0.564 0.585
Te 0.148 0.800 0.965
Cl 0.369 0.968 0.403
Cl 0.323 0.343 0.413
Cl 0.308 0.987 0.040
Cl 0.403 0.347 0.040
Cl 0.136 0.886 0.217
Cl 0.391 0.602 0.319
Cl 0.901 0.477 0.518
Cl 0.902 0.535 0.341
Cl 0.956 0.197 0.319
Cl 0.631 0.358 0.201
Cl 0.744 0.066 0.110
Cl 0.057 0.722 0.066
Cl 0.194 0.195 0.166
Cl 0.633 0.736 0.161
Cl 0.423 0.653 0.486
Cl 0.927 0.137 0.483
Cl 0.943 0.835 0.418
Cl 0.585 0.014 0.264
Cl 0.310 0.867 0.835
Cl 0.397 0.282 0.871
Cl 0.436 0.070 0.554
Cl 0.461 0.381 0.585
Cl 0.125 0.535 0.193
Cl 0.718 0.498 0.842
Cl 0.881 0.415 0.067
Cl 0.287 0.516 0.750
Cl 0.924 0.165 0.826
Cl 0.841 0.460 0.680
Cl 0.889 0.106 0.654
Cl 0.850 0.789 0.586
Cl 0.371 0.132 0.721
Cl 0.328 0.826 0.668
Cl 0.552 0.639 0.994
Cl 0.814 0.928 0.948
Cl 0.079 0.613 0.914
Cl 0.808 0.853 0.753
In has 6 Cl at 2.38–2.77 Å; Te has 3 or 4 Cl at 2.27–2.57 Å.

The lowest states of the two searches for In3Te2Cl17, in the potential:
group  atoms  Å³/atom  meV/atom
P1        22    27.02       0.0
P1        22    29.29       1.5
P-1       44    28.47       1.8
P1        22    28.16       2.4
P1        22    28.54       2.4
P1        22    29.52       4.7
P1        22    28.75       5.2
P1        44    28.66       5.8
P1        44    28.69       9.5
P-1       44    29.00      12.0
P-1       44    29.18      13.7
P1        44    28.66      14.2

The lowest of them:
P1; a 6.401, b 8.086, c 11.713, α 98.5, β 90.4, γ 97.3
In 0.097 0.216 0.941
In 0.020 0.851 0.716
In 0.630 0.422 0.070
Te 0.483 0.639 0.581
Te 0.904 0.105 0.268
Cl 0.577 0.369 0.565
Cl 0.137 0.551 0.679
Cl 0.577 0.016 0.331
Cl 0.441 0.333 0.871
Cl 0.783 0.428 0.266
Cl 0.052 0.194 0.450
Cl 0.194 0.922 0.912
Cl 0.331 0.596 0.396
Cl 0.835 0.769 0.512
Cl 0.920 0.146 0.744
Cl 0.974 0.499 0.977
Cl 0.745 0.113 0.024
Cl 0.282 0.257 0.138
Cl 0.333 0.956 0.616
Cl 0.510 0.686 0.099
Cl 0.031 0.846 0.245
Cl 0.699 0.727 0.797
In has 6 Cl at 2.34–2.68 Å; Te has 3 or 4 Cl at 2.29–2.57 Å.

The lowest states of the two searches for InTeCl5, in the potential:
group  atoms  Å³/atom  meV/atom
P1        56    30.20       0.0
P1        56    29.63       0.8
P1        28    29.60       0.9
P1        42    30.04       1.0
P1        42    29.85       1.1
P1        28    29.89       1.8
P1        14    27.75      13.0
P1        28    28.90      15.6
P1        14    28.81      16.2
P1        28    28.00      17.3
P1        28    28.46      17.3
P1        14    28.18      18.0

The lowest of them:
P1; a 10.986, b 12.687, c 13.314, α 111.1, β 101.4, γ 90.3
In 0.403 0.313 0.539
In 0.069 0.312 0.536
In 0.902 0.561 0.535
In 0.568 0.560 0.532
In 0.403 0.812 0.539
In 0.070 0.813 0.540
In 0.904 0.062 0.539
In 0.573 0.066 0.547
Te 0.983 0.322 0.045
Te 0.369 0.488 0.018
Te 0.571 0.205 0.052
Te 0.902 0.929 0.982
Te 0.077 0.804 0.050
Te 0.394 0.027 0.976
Te 0.483 0.689 0.046
Te 0.855 0.489 0.006
Cl 0.383 0.606 0.415
Cl 0.209 0.336 0.417
Cl 0.032 0.608 0.419
Cl 0.089 0.519 0.654
Cl 0.266 0.782 0.657
Cl 0.436 0.520 0.651
Cl 0.140 0.431 0.191
Cl 0.518 0.882 0.897
Cl 0.217 0.795 0.922
Cl 0.380 0.264 0.133
Cl 0.885 0.355 0.418
Cl 0.708 0.587 0.413
Cl 0.532 0.353 0.419
Cl 0.593 0.766 0.650
Cl 0.762 0.532 0.652
Cl 0.940 0.767 0.656
Cl 0.679 0.157 0.196
Cl 0.969 0.533 0.889
Cl 0.620 0.625 0.921
Cl 0.813 0.398 0.164
Cl 0.386 0.106 0.427
Cl 0.208 0.843 0.422
Cl 0.029 0.104 0.417
Cl 0.093 0.021 0.656
Cl 0.262 0.284 0.656
Cl 0.444 0.019 0.663
Cl 0.197 0.958 0.190
Cl 0.482 0.357 0.899
Cl 0.114 0.289 0.916
Cl 0.317 0.698 0.166
Cl 0.882 0.855 0.424
Cl 0.707 0.090 0.423
Cl 0.533 0.861 0.425
Cl 0.591 0.273 0.659
Cl 0.770 0.037 0.662
Cl 0.939 0.269 0.654
Cl 0.642 0.708 0.195
Cl 0.017 0.011 0.893
Cl 0.719 0.119 0.933
Cl 0.901 0.816 0.148
In has 6 Cl at 2.49–2.53 Å; Te has 1 to 3 Cl at 2.32–2.85 Å; Te–Te contacts of 2.70–2.73 Å.

The lowest states of the two searches for InTeCl9, in the potential:
group  atoms  Å³/atom  meV/atom
P-1       22    28.36       0.0
P-1       22    28.48       0.1
P-1       22    28.51       0.1
P-1       22    29.07       2.9
P1        22    28.44       3.2
P-1       22    27.79       3.4
P1        22    28.48       3.6
P1        22    29.23       4.6
P-1       22    28.09       5.9
P1        22    28.71       8.1
P1        22    27.81       8.7
P-1       22    28.03       8.7

The lowest of them:
P-1; a 6.322, b 7.889, c 12.688, α 84.4, β 82.2, γ 88.4
In 2i 0.253 0.637 0.006
Te 2i 0.774 0.939 0.757
Cl 2i 0.915 0.018 0.361
Cl 2i 0.764 0.404 0.480
Cl 2i 0.159 0.444 0.654
Cl 2i 0.947 0.632 0.895
Cl 2i 0.657 0.738 0.658
Cl 2i 0.384 0.895 0.897
Cl 2i 0.549 0.568 0.116
Cl 2i 0.416 0.843 0.321
Cl 2i 0.043 0.799 0.140
In has 6 Cl at 2.44–2.62 Å; Te has 3 Cl at 2.30–2.31 Å; Cl–Cl contacts of 1.99 Å.
